# A search under pressure: CsNa5O3

DFT here is VASP in r²SCAN+rVV10.

S1055 at 15 GPa, as DFT relaxed it:
Pnma; a 11.851, b 3.628, c 10.299, α 90.0, β 90.0, γ 90.0
Cs 4c 0.794 0.250 0.917
Na 4c 0.501 0.250 0.802
Na 4c 0.017 0.250 0.097
Na 4c 0.212 0.750 0.380
Na 4c 0.664 0.750 0.729
Na 4c 0.929 0.750 0.534
O 4c 0.596 0.250 0.615
O 4c 0.640 0.250 0.225
O 4c 0.608 0.750 0.928
Cs has 6 O at 2.79–3.03 Å; Na has 4 or 5 O at 2.13–2.57 Å.

VASP's OSZICAR for S1055 at 15 GPa, and the stress from its OUTCAR, to which the script adds a correction for the finite basis (the Pulay stress):
       N       E                     dE             d eps       ncg     rms          rms(c)
DAV:   1    -0.283765479140E+03   -0.28377E+03   -0.62743E+00  6216   0.128E+01    0.685E+00
DAV:   2    -0.283479663494E+03    0.28582E+00   -0.98991E-01  7008   0.709E+00    0.457E+00
DAV:   3    -0.283460716353E+03    0.18947E-01   -0.21218E-01  7264   0.211E+00    0.102E+00
DAV:   4    -0.283457289042E+03    0.34273E-02   -0.40034E-02  7928   0.118E+00    0.450E-01
DAV:   5    -0.283455575284E+03    0.17138E-02   -0.57336E-03  7416   0.424E-01    0.265E-01
DAV:   6    -0.283455355624E+03    0.21966E-03   -0.94620E-04  7440   0.193E-01    0.139E-01
DAV:   7    -0.283455179261E+03    0.17636E-03   -0.22372E-04  6984   0.112E-01    0.419E-02
DAV:   8    -0.283455171376E+03    0.78846E-05   -0.16200E-04  6592   0.689E-02    0.261E-02
DAV:   9    -0.283455175490E+03   -0.41143E-05   -0.17778E-05  3392   0.384E-02
   1 F= -.28345518E+03 E0= -.28345518E+03  d E =-.584443E-31
  in kB     149.31363   149.68604   149.29048     0.00000     0.00000     0.00000
  external pressure =      149.43 kB  Pullay stress =        0.00 kB

S1 at 15 GPa, as DFT relaxed it:
P4/nmm (origin choice 1); a 3.670, b 3.670, c 17.244, α 90.0, β 90.0, γ 90.0
Cs 2c 0.500 0.000 0.564
Na 4f 0.500 0.500 0.852
Na 2a 0.500 0.500 0.000
Na 4f 0.500 0.500 0.705
O 2c 0.000 0.500 0.926
O 2c 0.000 0.500 0.631
O 2c 0.500 0.000 0.778
Cs has 5 O at 2.84–3.36 Å; Na has 4 O at 2.23–2.24 Å.

VASP's OSZICAR for S1 at 15 GPa, and the stress from its OUTCAR, to which the script adds a correction for the finite basis (the Pulay stress):
       N       E                     dE             d eps       ncg     rms          rms(c)
DAV:   1    -0.142617178979E+03   -0.14262E+03   -0.28851E+00  4184   0.162E+01    0.341E+00
DAV:   2    -0.142587302504E+03    0.29876E-01   -0.62356E-01  4304   0.598E+00    0.305E+00
DAV:   3    -0.142572617193E+03    0.14685E-01   -0.47563E-02  4968   0.179E+00    0.131E+00
DAV:   4    -0.142563620217E+03    0.89970E-02   -0.10623E-02  5440   0.133E+00    0.238E-01
DAV:   5    -0.142562157823E+03    0.14624E-02   -0.60255E-03  5448   0.785E-01    0.348E-01
DAV:   6    -0.142561869923E+03    0.28790E-03   -0.18273E-03  5040   0.383E-01    0.121E-01
DAV:   7    -0.142561523227E+03    0.34670E-03   -0.53387E-04  6248   0.470E-01    0.197E-02
DAV:   8    -0.142561652386E+03   -0.12916E-03   -0.11533E-03  4304   0.179E-01    0.157E-02
DAV:   9    -0.142561649152E+03    0.32346E-05   -0.46689E-05  4344   0.486E-02
   1 F= -.14256165E+03 E0= -.14256165E+03  d E =-.152069E-26
  in kB     148.72803   148.72803   148.84560     0.00000     0.00000    -0.00000
  external pressure =      148.77 kB  Pullay stress =        0.00 kB

S1175 at 15 GPa, as DFT relaxed it:
P21/m; a 6.947, b 3.584, c 9.078, α 90.0, β 100.9, γ 90.0
Cs 2e 0.694 0.750 0.785
Na 2e 0.879 0.750 0.514
Na 2e 0.184 0.750 0.714
Na 2e 0.372 0.750 0.490
Na 2e 0.035 0.250 0.898
Na 2e 0.586 0.750 0.106
O 2e 0.392 0.250 0.643
O 2e 0.935 0.250 0.653
O 2e 0.243 0.750 0.962
Cs has 6 O at 2.87–2.88 Å; Na has 4 or 5 O at 2.14–2.50 Å.

VASP's OSZICAR for S1175 at 15 GPa, and the stress from its OUTCAR, to which the script adds a correction for the finite basis (the Pulay stress):
       N       E                     dE             d eps       ncg     rms          rms(c)
DAV:   1    -0.141559709636E+03   -0.14156E+03   -0.30899E+00  5720   0.142E+01    0.408E+00
DAV:   2    -0.141470546086E+03    0.89164E-01   -0.42727E-01  6120   0.722E+00    0.310E+00
DAV:   3    -0.141458371450E+03    0.12175E-01   -0.98607E-02  6584   0.225E+00    0.950E-01
DAV:   4    -0.141457090235E+03    0.12812E-02   -0.23382E-02  6856   0.121E+00    0.269E-01
DAV:   5    -0.141456080234E+03    0.10100E-02   -0.36547E-03  6888   0.523E-01    0.207E-01
DAV:   6    -0.141456093370E+03   -0.13136E-04   -0.83278E-04  6864   0.187E-01    0.164E-01
DAV:   7    -0.141455926478E+03    0.16689E-03   -0.26222E-04  7096   0.148E-01    0.203E-02
DAV:   8    -0.141455903893E+03    0.22585E-04   -0.94942E-05  6904   0.592E-02    0.191E-02
DAV:   9    -0.141455899677E+03    0.42151E-05   -0.50340E-06  3136   0.270E-02
   1 F= -.14145590E+03 E0= -.14145590E+03  d E =-.317355E-25
  in kB     148.43966   148.64706   148.64798     0.00000     0.00000    -0.01944
  external pressure =      148.58 kB  Pullay stress =        0.00 kB

CsNaO at 15 GPa, as DFT relaxed it:
P4/nmm (origin choice 1); a 3.786, b 3.786, c 6.647, α 90.0, β 90.0, γ 90.0
Cs 2c 0.500 0.000 0.655
Na 2a 0.000 0.000 0.000
O 2c 0.000 0.500 0.818
Cs has 5 O at 2.89–3.14 Å; Na has 4 O at 2.25 Å.

VASP's OSZICAR for CsNaO at 15 GPa, and the stress from its OUTCAR, to which the script adds a correction for the finite basis (the Pulay stress):
       N       E                     dE             d eps       ncg     rms          rms(c)
DAV:   1    -0.775513141425E+02   -0.77551E+02   -0.16327E+00  2908   0.864E+00    0.387E+00
DAV:   2    -0.774604827938E+02    0.90831E-01   -0.32329E-01  3244   0.489E+00    0.166E+00
DAV:   3    -0.774530569452E+02    0.74258E-02   -0.23646E-02  2684   0.130E+00    0.793E-01
DAV:   4    -0.774521294548E+02    0.92749E-03   -0.45061E-03  3092   0.434E-01    0.743E-01
DAV:   5    -0.774520666540E+02    0.62801E-04   -0.17466E-03  3664   0.341E-01    0.348E-01
DAV:   6    -0.774518052221E+02    0.26143E-03   -0.88680E-04  3248   0.264E-01    0.169E-01
DAV:   7    -0.774518017170E+02    0.35051E-05   -0.10080E-04  2744   0.670E-02    0.130E-01
DAV:   8    -0.774518020489E+02   -0.33187E-06   -0.60530E-06  2956   0.187E-02
   1 F= -.77451802E+02 E0= -.77451802E+02  d E =-.258747E-16
  in kB     148.61797   148.61797   148.28657     0.00000     0.00000    -0.00000
  external pressure =      148.51 kB  Pullay stress =        0.00 kB

Na2O at 15 GPa, as DFT relaxed it:
Pnma; a 5.553, b 3.423, c 6.641, α 90.0, β 90.0, γ 90.0
Na 4c 0.523 0.750 0.677
Na 4c 0.153 0.750 0.425
O 4c 0.253 0.750 0.111
Na has 4 or 5 O at 2.16–2.54 Å.

VASP's OSZICAR for Na2O at 15 GPa, and the stress from its OUTCAR, to which the script adds a correction for the finite basis (the Pulay stress):
       N       E                     dE             d eps       ncg     rms          rms(c)
DAV:   1    -0.645638752076E+02   -0.64564E+02   -0.17436E+00  4600   0.116E+01    0.935E-01
DAV:   2    -0.645516397288E+02    0.12235E-01   -0.95060E-02  5728   0.288E+00    0.522E-01
DAV:   3    -0.645478935848E+02    0.37461E-02   -0.63204E-03  5456   0.993E-01    0.177E-01
DAV:   4    -0.645469292969E+02    0.96429E-03   -0.12880E-03  6568   0.338E-01    0.306E-02
DAV:   5    -0.645467759661E+02    0.15333E-03   -0.84008E-05  5340   0.111E-01    0.961E-03
DAV:   6    -0.645467195410E+02    0.56425E-04   -0.11518E-05  4240   0.294E-02    0.330E-03
DAV:   7    -0.645467261126E+02   -0.65716E-05   -0.39665E-06  2868   0.241E-02    0.625E-04
DAV:   8    -0.645467222815E+02    0.38311E-05   -0.72323E-07  2656   0.766E-03    0.418E-04
DAV:   9    -0.645467191667E+02    0.31148E-05   -0.28511E-07  2580   0.642E-03
   1 F= -.64546719E+02 E0= -.64546719E+02  d E =-.186555E-12
  in kB     147.77692   149.06324   148.88518    -0.00000     0.00000     0.00000
  external pressure =      148.58 kB  Pullay stress =        0.00 kB
